# A shear to the peak of the stress for S90: Li4Fe2SnBr14

Its self-consistent runs. A gap that is reported also takes in k-points off these meshes
| Program | Functional | Cutoff (eV) | Cell | Å³/atom | k-points | Energy (eV) | Band edges on its mesh (eV) | Pressure (GPa) | Largest force (eV/Å) |
| --- | --- | --- | --- | --- | --- | --- | --- | --- | --- |
| Our DFT code | r2scan+rvv10 (spin) | 500 | Li4Fe2Sn1Br14 | 27.041 | 18 | −54930.85739 | 2.1291 3.8814 | −0.099 | 0.0015 |
| Our DFT code | r2scan+rvv10 (spin) | 500 | Li4Fe2Sn1Br14 | 27.311 | 18 | −54930.85012 | 2.0104 3.7880 | −0.246 | 0.0018 |
| Our DFT code | r2scan+rvv10 (spin) | 500 | Li4Fe2Sn1Br14 | 27.311 | 18 | −54930.84828 | 2.0331 3.7915 | −0.268 | 0.0006 |
| Our DFT code | r2scan+rvv10 (spin) | 500 | Li4Fe2Sn1Br14 | 27.311 | 18 | −54930.84729 | 2.0324 3.7875 | −0.271 | 0.0016 |
| Our DFT code | r2scan+rvv10 (spin) | 500 | Li4Fe2Sn1Br14 | 27.041 | 18 | −54930.85549 | 2.1258 3.8828 | −0.092 | 0.0015 |
| Our DFT code | r2scan+rvv10 (spin) | 500 | Li4Fe2Sn1Br14 | 27.041 | 18 | −54930.85462 | 2.1286 3.8815 | −0.097 | 0.0014 |
| Our DFT code | r2scan+rvv10 (spin) | 500 | Li4Fe2Sn1Br14 | 26.879 | 18 | −54930.85847 | 2.1908 3.9376 | 0.008 | 0.0021 |
| Our DFT code | r2scan+rvv10 (spin) | 500 | Li4Fe2Sn1Br14 | 26.892 | 18 | −54930.85849 | 2.1856 3.9330 | −0.000 | 0.0007 |
| Our DFT code | r2scan+rvv10 (spin) | 500 | Li4Fe2Sn1Br14 | 26.449 | 18 | −54930.80775 | 2.3964 4.0887 | 0.319 | 0.0017 |
| Our DFT code | r2scan+rvv10 (spin) | 500 | Li4Fe2Sn1Br14 | 27.016 | 18 | −54930.81668 | 2.1712 3.8894 | −0.077 | 0.0010 |
| Our DFT code | r2scan+rvv10 (spin) | 500 | Li4Fe2Sn1Br14 | 26.905 | 18 | −54930.81777 | 2.2109 3.9276 | −0.003 | 0.0010 |
| Our DFT code | r2scan+rvv10 (spin) | 500 | Li4Fe2Sn1Br14 | 26.899 | 18 | −54930.81778 | 2.2131 3.9296 | 0.001 | 0.0005 |
| Our DFT code | r2scan+rvv10 (spin) | 500 | Li4Fe2Sn1Br14 | 26.908 | 18 | −54930.68658 | 2.2660 3.9283 | 0.078 | 0.0010 |
| Our DFT code | r2scan+rvv10 (spin) | 500 | Li4Fe2Sn1Br14 | 27.016 | 18 | −54930.68747 | 2.2256 3.8921 | 0.005 | 0.0016 |
| Our DFT code | r2scan+rvv10 (spin) | 500 | Li4Fe2Sn1Br14 | 27.027 | 18 | −54930.68785 | 2.2189 3.8879 | −0.001 | 0.0007 |
| Our DFT code | r2scan+rvv10 (spin) | 500 | Li4Fe2Sn1Br14 | 27.154 | 18 | −54930.48201 | 2.2344 3.8526 | 0.077 | 0.0011 |
| Our DFT code | r2scan+rvv10 (spin) | 500 | Li4Fe2Sn1Br14 | 27.272 | 18 | −54930.48391 | 2.1871 3.8131 | −0.000 | 0.0013 |
| Our DFT code | r2scan+rvv10 (spin) | 500 | Li4Fe2Sn1Br14 | 27.518 | 18 | −54930.22722 | 2.1529 3.7389 | 0.047 | 0.0005 |
| Our DFT code | r2scan+rvv10 (spin) | 500 | Li4Fe2Sn1Br14 | 27.609 | 18 | −54930.23085 | 2.1142 3.7077 | −0.019 | 0.0014 |
| Our DFT code | r2scan+rvv10 (spin) | 500 | Li4Fe2Sn1Br14 | 27.608 | 18 | −54930.23214 | 2.1126 3.7065 | −0.028 | 0.0024 |
| Our DFT code | r2scan+rvv10 (spin) | 500 | Li4Fe2Sn1Br14 | 27.554 | 18 | −54930.23358 | 2.1286 3.7159 | −0.029 | 0.0012 |
| Our DFT code | r2scan+rvv10 (spin) | 500 | Li4Fe2Sn1Br14 | 27.513 | 18 | −54930.23349 | 2.1437 3.7278 | −0.010 | 0.0010 |
| Our DFT code | r2scan+rvv10 (spin) | 500 | Li4Fe2Sn1Br14 | 27.738 | 18 | −54929.96050 | 2.0972 3.6363 | −0.066 | 0.0008 |
| Our DFT code | r2scan+rvv10 (spin) | 500 | Li4Fe2Sn1Br14 | 27.702 | 18 | −54929.95404 | 2.1176 3.6578 | 0.018 | 0.0017 |
| Our DFT code | r2scan+rvv10 (spin) | 500 | Li4Fe2Sn1Br14 | 27.653 | 18 | −54929.95490 | 2.1368 3.6691 | 0.011 | 0.0007 |
| Our DFT code | r2scan+rvv10 (spin) | 500 | Li4Fe2Sn1Br14 | 27.785 | 18 | −54929.64860 | 2.1339 3.6259 | 0.062 | 0.0004 |
| Our DFT code | r2scan+rvv10 (spin) | 500 | Li4Fe2Sn1Br14 | 28.119 | 18 | −54929.66329 | 1.9493 3.5315 | 0.111 | 0.0020 |
| Our DFT code | r2scan+rvv10 (spin) | 500 | Li4Fe2Sn1Br14 | 28.550 | 18 | −54929.67357 | 1.7434 3.4127 | 0.060 | 0.0013 |
| Our DFT code | r2scan+rvv10 (spin) | 500 | Li4Fe2Sn1Br14 | 28.934 | 18 | −54930.13918 | 1.4908 3.2029 | −0.513 | 0.0014 |
| Our DFT code | r2scan+rvv10 (spin) | 500 | Li4Fe2Sn1Br14 | 29.176 | 18 | −54930.12305 | 1.4304 3.1214 | −0.635 | 0.0009 |
| Our DFT code | r2scan+rvv10 (spin) | 500 | Li4Fe2Sn1Br14 | 28.899 | 18 | −54930.16069 | 1.5181 3.2219 | −0.515 | 0.0010 |
| Our DFT code | r2scan+rvv10 (spin) | 500 | Li4Fe2Sn1Br14 | 28.636 | 18 | −54930.17664 | 1.6248 3.3182 | −0.399 | 0.0011 |
| Our DFT code | r2scan+rvv10 (spin) | 500 | Li4Fe2Sn1Br14 | 28.216 | 18 | −54930.19204 | 1.8158 3.4707 | −0.210 | 0.0004 |
| Our DFT code | r2scan+rvv10 (spin) | 500 | Li4Fe2Sn1Br14 | 28.073 | 18 | −54930.19725 | 1.8830 3.5169 | −0.163 | 0.0014 |
| Our DFT code | r2scan+rvv10 (spin) | 500 | Li4Fe2Sn1Br14 | 27.893 | 18 | −54930.20273 | 1.9573 3.5702 | −0.118 | 0.0013 |
| Our DFT code | r2scan+rvv10 (spin) | 500 | Li4Fe2Sn1Br14 | 27.683 | 18 | −54930.20738 | 2.0310 3.6303 | −0.046 | 0.0024 |
| Our DFT code | r2scan+rvv10 (spin) | 500 | Li4Fe2Sn1Br14 | 27.598 | 18 | −54930.20969 | 2.0517 3.6532 | 0.004 | 0.0019 |
| Our DFT code | r2scan+rvv10 (spin) | 500 | Li4Fe2Sn1Br14 | 27.620 | 18 | −54930.21044 | 2.0414 3.6474 | −0.005 | 0.0017 |
| Our DFT code | r2scan+rvv10 (spin) | 500 | Li4Fe2Sn1Br14 | 27.584 | 18 | −54930.09673 | 2.1410 3.6976 | 0.002 | 0.0008 |
| Our DFT code | r2scan+rvv10 (spin) | 500 | Li4Fe2Sn1Br14 | 27.540 | 18 | −54930.09834 | 2.1535 3.7050 | −0.005 | 0.0006 |
| Our DFT code | r2scan+rvv10 (spin) | 500 | Li4Fe2Sn1Br14 | 27.551 | 18 | −54930.09801 | 2.1503 3.7037 | −0.002 | 0.0012 |
| Our DFT code | r2scan+rvv10 (spin) | 500 | Li4Fe2Sn1Br14 | 27.720 | 18 | −54929.80625 | 2.1337 3.6441 | 0.025 | 0.0005 |
| Our DFT code | r2scan+rvv10 (spin) | 500 | Li4Fe2Sn1Br14 | 27.874 | 18 | −54929.80520 | 2.0682 3.6045 | 0.031 | 0.0022 |
| Our DFT code | r2scan+rvv10 (spin) | 500 | Li4Fe2Sn1Br14 | 27.925 | 18 | −54929.80540 | 2.0497 3.5897 | 0.010 | 0.0022 |
| Our DFT code | r2scan+rvv10 (spin) | 500 | Li4Fe2Sn1Br14 | 27.961 | 18 | −54929.80547 | 2.0335 3.5796 | 0.003 | 0.0010 |
| Our DFT code | r2scan+rvv10 (spin) | 500 | Li4Fe2Sn1Br14 | 28.014 | 18 | −54929.80426 | 2.0108 3.5654 | −0.001 | 0.0008 |
| Our DFT code | r2scan+rvv10 (spin) | 500 | Li4Fe2Sn1Br14 | 27.602 | 18 | −54930.02718 | 2.1443 3.6862 | 0.003 | 0.0011 |
